# Permittivity and Born charges: Yb4Pb3Se3N12, polymorph S25

The nominal charges in Yb4Pb3Se3N12 are Yb +3, Pb +4, Se +4 and N -3.

Settings, polymorph S25 of Yb4Pb3Se3N12
Our DFT code, 500 eV, 0 K, no spin–orbit coupling; structure and forces: r²SCAN+rVV10 with a Hubbard U of 4.37 eV on Yb; field response: HSE06
U of 4.37 eV on Yb: the same as in the magnetic calculations, where it is matched to HSE06
collinear spins, 0.0 μB in the cell: opposed moments (2 Yb up, 2 Yb down), reached from a start in another order; the lowest order of the magnetic calculations needs a larger cell
error bars cover: the field's k-mesh and the tests of the frequencies, but not the field's cutoff; never the functional's error or temperature
not calculated: relaxation of the cell's shape, conduction, anharmonicity

Permittivity, polymorph S25 of Yb4Pb3Se3N12
gap in this run: 0.71 eV
ε∞ principal values, at zero frequency and with local fields: 2.841  7.144  8.082
ε∞ mean: 6.02 ± 0.20, unsettled on its k-mesh
static: undefined; ε∞ plus the real modes alone, mean: 30.16
modes within their noise of zero: 10i cm⁻¹ (A), 10 cm⁻¹ (A), 11 cm⁻¹ (A), 14 cm⁻¹ (A), 28 cm⁻¹ (A)

Mean Born charges (e)
element  Z*     assumed for the formula
N        -1.04  -3
Se       -3.41  +4
Yb       +3.08  +3
Pb       +3.45  +4

Modes that add most to the mean static permittivity
cm⁻¹  symmetry  adds  kinetic energy; motion
56.7  A         6.44  Se 63%, Pb 22%, N 15%
63.8  A         2.08  N 72%, Se 17%; shifts N₂ groups
95.9  A         1.91  Se 83%
all 58 real polar modes: 24.14
highest polar frequencies, which may be of different modes: 2412 cm⁻¹ transverse, 2412 longitudinal

Wall time and hardware
Our DFT code, HSE06 with spin, ε∞ and the Born charges: 22 atoms (P1 at rest), 5×4×1 k-points, 500 eV, 12.8 min on one NVIDIA H100 GPU
Our DFT code, HSE06 with spin, ε∞ and the Born charges on the finer mesh: 22 atoms (P1 at rest), 7×6×1 k-points, 500 eV, 21.6 min on one NVIDIA H100 GPU
